# A search for hops corrected by DFT for F2-1: Na13Li5Cu4Ag2Cl24

Its self-consistent runs
| Program | Functional | Cutoff (eV) | Cell | Å³/atom | k-points | Energy (eV) | Pressure (GPa) | Largest force (eV/Å) |
| --- | --- | --- | --- | --- | --- | --- | --- | --- |
| VASP | r2scan+rvv10 (charge -1) | 600 | Na26Li9Ag4Cu8Cl48 | 20.241 | 1 | −717.41566 | 0.782 | 0.1088 |
| VASP | r2scan+rvv10 (charge -1) | 600 | Na26Li9Ag4Cu8Cl48 | 20.241 | 1 | −717.43886 | 0.703 | 0.0184 |
| VASP | r2scan+rvv10 (charge -1) | 600 | Na26Li9Ag4Cu8Cl48 | 20.241 | 1 | −717.35868 | 0.784 | 0.1063 |
| VASP | r2scan+rvv10 (charge -1) | 600 | Na26Li9Ag4Cu8Cl48 | 20.241 | 1 | −717.38777 | 0.697 | 0.0262 |
| VASP | r2scan+rvv10 (charge -1) | 600 | Na26Li9Ag4Cu8Cl48 | 20.241 | 1 | −716.92912 | 0.925 | 0.1181 |
| VASP | r2scan+rvv10 (charge -1) | 600 | Na26Li9Ag4Cu8Cl48 | 20.241 | 1 | −716.95661 | 0.852 | 0.0262 |
| VASP | r2scan+rvv10 (charge -1) | 600 | Na26Li9Ag4Cu8Cl48 | 20.241 | 1 | −717.00561 | 0.870 | 0.1007 |
| VASP | r2scan+rvv10 (charge -1) | 600 | Na26Li9Ag4Cu8Cl48 | 20.241 | 1 | −717.02625 | 0.805 | 0.0410 |
| VASP | r2scan+rvv10 (charge -1) | 600 | Na26Li9Ag4Cu8Cl48 | 20.241 | 1 | −716.98341 | 0.973 | 0.1408 |
| VASP | r2scan+rvv10 (charge -1) | 600 | Na26Li9Ag4Cu8Cl48 | 20.241 | 1 | −717.01336 | 0.902 | 0.0559 |
| VASP | r2scan+rvv10 (charge -1) | 600 | Na26Li9Ag4Cu8Cl48 | 20.241 | 1 | −717.01914 | 0.956 | 0.1822 |
| VASP | r2scan+rvv10 (charge -1) | 600 | Na26Li9Ag4Cu8Cl48 | 20.241 | 1 | −717.04770 | 0.882 | 0.0357 |
| VASP | r2scan+rvv10 (charge -1) | 600 | Na26Li9Ag4Cu8Cl48 | 20.241 | 1 | −716.98576 | 0.929 | 0.1014 |
| VASP | r2scan+rvv10 (charge -1) | 600 | Na26Li9Ag4Cu8Cl48 | 20.241 | 1 | −717.01498 | 0.849 | 0.0230 |
